# A search for the first reaction for S1: Ho2Re3H18

Its self-consistent runs, the preliminary ones and those for corrections included. Energies and band edges depend on the cutoff and k-points, and different programs and functionals share no zero
| Program | Functional | Cutoff (eV) | Cell | Å³/atom | k-points | Energy (eV) | Pressure (GPa) | Largest force (eV/Å) |
| --- | --- | --- | --- | --- | --- | --- | --- | --- |
| VASP | r2scan+rvv10 (spin) | 500 | H2 | 11.780 | 30 | −6.81535 |  | 0.0908 |
| VASP | r2scan+rvv10 | 600 | H2 | 12.342 | 18 | −6.82594 | −0.005 | 0.0026 |
| VASP | r2scan+rvv10 | 600 | H2 | 92.853 | 18 | −6.81724 | 0.263 | 0.1970 |
| VASP | r2scan+rvv10 | 600 | H2 | 9.983 | 6 | −6.82698 | 0.057 | 0.0300 |
| VASP | r2scan+rvv10 | 600 | H2 | 14.254 | 22 | −6.82505 | −0.001 | 0.0010 |
| VASP | r2scan+rvv10 | 600 | H2 | 11.617 | 18 | −6.82567 | −0.029 | 0.0146 |
| VASP | r2scan+rvv10 (spin, 4f in the core) | 500 | Ho6H18 | 9.370 | 7 | −275.00282 |  | 0.0249 |
| VASP | r2scan+rvv10 (4f in the core) | 600 | Ho6H18 | 9.184 | 12 | −275.09322 | 0.017 | 0.0077 |
| VASP | r2scan+rvv10 (4f in the core) | 600 | Ho6H18 | 9.184 | 24 | −275.09274 | −0.050 | 0.0194 |
| VASP | r2scan+rvv10 (4f in the core) | 600 | Ho6H18 | 9.184 | 19 | −275.09224 | −0.052 | 0.0181 |
| VASP | r2scan+rvv10 (spin) | 500 | Re8H1 | 13.350 | 12 | −434.31283 |  | 0.3173 |
| VASP | r2scan+rvv10 | 600 | Re8H1 | 13.187 | 14 | −434.35715 | 0.061 | 0.0054 |
| VASP | r2scan+rvv10 (spin) | 500 | Re8H1 | 13.187 | 31 | −434.25997 |  | 0.2995 |
| VASP | r2scan+rvv10 | 500 | Re8H1 | 13.187 | 31 | −434.25997 |  | 0.2996 |
| VASP | r2scan+rvv10 | 600 | Re8H1 | 13.187 | 56 | −434.33522 | −0.160 | 0.2633 |
| VASP | r2scan+rvv10 | 600 | Re8H1 | 13.212 | 56 | −434.36117 | −0.028 | 0.0090 |
| VASP | r2scan+rvv10 (spin) | 500 | H4 | 16.113 | 15 | −13.61795 |  | 0.0800 |
| VASP | r2scan+rvv10 | 600 | H4 | 82.450 | 12 | −13.63370 | 0.179 | 0.0943 |
| VASP | r2scan+rvv10 (spin) | 500 | H4 | 13.946 | 24 | −13.63070 |  | 0.0919 |
| VASP | r2scan+rvv10 | 600 | H4 | 11.518 | 16 | −13.65658 | 0.007 | 0.0061 |
| VASP | r2scan+rvv10 | 600 | H4 | 12.527 | 18 | −13.65718 | −0.003 | 0.0024 |
| VASP | r2scan+rvv10 | 600 | H4 | 12.527 | 80 | −13.65719 | −0.222 | 0.0023 |
| VASP | r2scan+rvv10 | 600 | O1H2 | 650.000 | 1 | −15.06425 | −0.002 | 0.0013 |
| VASP | r2scan+rvv10 | 600 | O1H2 | 650.000 | 1 | −15.06427 | −0.002 | 0.0012 |
| VASP | r2scan+rvv10 (spin) | 500 | H24O12 | 7.553 | 6 | −189.25167 |  | 0.1471 |
| VASP | r2scan+rvv10 | 600 | H24O12 | 7.623 | 6 | −189.36414 | 0.038 | 0.0126 |
| VASP | r2scan+rvv10 | 600 | H24O12 | 7.623 | 16 | −189.36403 | −0.232 | 0.0126 |
| VASP | r2scan+rvv10 (spin) | 500 | H24O12 | 7.799 | 6 | −189.14530 |  | 0.1302 |
| VASP | r2scan+rvv10 | 600 | H24O12 | 7.701 | 6 | −189.29033 | 0.054 | 0.0072 |
| VASP | r2scan+rvv10 | 600 | H24O12 | 7.701 | 18 | −189.29000 | −0.189 | 0.0077 |
| VASP | r2scan+rvv10 (spin) | 500 | H8O4 | 6.227 | 12 | −63.04217 |  | 0.1829 |
| VASP | r2scan+rvv10 | 600 | H8O4 | 6.065 | 12 | −63.09342 | 0.128 | 0.0228 |
| VASP | r2scan+rvv10 | 600 | H8O4 | 6.065 | 40 | −63.09322 | −0.156 | 0.0229 |
| VASP | r2scan+rvv10 (spin, 4f in the core) | 500 | Ho8H8O8 | 12.249 | 7 | −395.85623 |  | 0.1030 |
| VASP | r2scan+rvv10 (4f in the core) | 600 | Ho8H8O8 | 12.113 | 6 | −395.90421 | 0.064 | 0.0094 |
| VASP | r2scan+rvv10 (4f in the core) | 600 | Ho8H8O8 | 12.113 | 15 | −395.89805 | 0.054 | 0.0104 |
